# A comparison of magnetic orders under pressure for S1: Yb2Os3S8O24

Its self-consistent runs. Any trial strains, which set the cells' shapes, are among them. They are of more than one order of the spins. This build of our DFT code has its own zero of energy, so its totals and levels can't be compared with an earlier build's, and its gaps can differ too
| Program | Functional | Cutoff (eV) | Cell | Å³/atom | k-points | Energy (eV) | Pressure (GPa) | Largest force (eV/Å) |
| --- | --- | --- | --- | --- | --- | --- | --- | --- |
| Our DFT code | r2scan+rvv10 (spin) | 500 | Yb2Os3S8O24 | 13.298 | 106 | −246.25824 | 0.184 | 0.0020 |
| Our DFT code | r2scan+rvv10 (spin) | 500 | Yb2Os3S8O24 | 13.431 | 106 | −246.25281 | −0.366 | 0.0011 |
| Our DFT code | r2scan+rvv10 (spin) | 500 | Yb2Os3S8O24 | 13.431 | 106 | −246.24622 | −0.373 | 0.0014 |
| Our DFT code | r2scan+rvv10 (spin) | 500 | Yb2Os3S8O24 | 13.431 | 106 | −246.24175 | −0.523 | 0.0008 |
| Our DFT code | r2scan+rvv10 (spin) | 500 | Yb2Os3S8O24 | 13.298 | 106 | −246.24517 | 0.220 | 0.0014 |
| Our DFT code | r2scan+rvv10 (spin) | 500 | Yb2Os3S8O24 | 13.298 | 106 | −246.24753 | 0.175 | 0.0024 |
| Our DFT code | r2scan+rvv10 (spin) | 500 | Yb2Os3S8O24 | 13.298 | 106 | −246.24481 | 0.280 | 0.0011 |
| Our DFT code | r2scan+rvv10 (spin) | 500 | Yb2Os3S8O24 | 13.034 | 106 | −246.20988 | 1.416 | 0.0009 |
| Our DFT code | r2scan+rvv10 (spin) | 500 | Yb2Os3S8O24 | 13.566 | 106 | −246.23448 | −0.926 | 0.0028 |
| Our DFT code | r2scan+rvv10 (spin) | 500 | Yb2Os3S8O24 | 13.034 | 106 | −246.20990 | 1.419 | 0.0009 |
| Our DFT code | r2scan+rvv10 (spin) | 500 | Yb2Os3S8O24 | 13.566 | 106 | −246.23449 | −0.930 | 0.0028 |
| Our DFT code | r2scan+rvv10 (spin) | 500 | Yb2Os3S8O24 | 13.034 | 106 | −246.19774 | 1.372 | 0.0372 |
| Our DFT code | r2scan+rvv10 (spin) | 500 | Yb2Os3S8O24 | 13.298 | 106 | −246.24373 | 0.134 | 0.0430 |
| Our DFT code | r2scan+rvv10 (spin) | 500 | Yb2Os3S8O24 | 13.566 | 106 | −246.21697 | −0.984 | 0.0553 |
